# Searches of neighbouring compositions: LiScAlPbBr9

DFT here is VASP in r²SCAN+rVV10. “The potential” is a learned interatomic potential.

Al2PbBr8, as DFT relaxed it:
P-1; a 7.355, b 9.680, c 9.945, α 87.3, β 89.9, γ 90.0
Al 2i 0.744 0.999 0.823
Al 2i 0.256 0.498 0.323
Pb 2i 0.154 0.250 0.750
Br 2i 0.491 0.460 0.809
Br 2i 0.330 0.193 0.041
Br 2i 0.830 0.184 0.948
Br 2i 0.002 0.458 0.191
Br 2i 0.002 0.042 0.309
Br 2i 0.169 0.684 0.447
Br 2i 0.492 0.040 0.691
Br 2i 0.670 0.693 0.541
Al has 4 Br at 2.30–2.33 Å; Pb has 8 Br at 3.13–3.28 Å.

The relaxation of Al2PbBr8 on the coarser k-mesh, printed by the script:
step   energy/eV  volume/Å³  force/(eV/Å)  pressure/GPa  cycles
   1  -373.71215    694.581        0.1296         0.673       8
   2  -373.72322     708.55        0.1231         0.374       9
   3  -373.73954    707.313        0.0128         0.033       9

VASP's OSZICAR for Al2PbBr8, on the final 3×3×3 k-mesh:
       N       E                     dE             d eps       ncg     rms          rms(c)
DAV:   1    -0.373797920191E+03   -0.37380E+03   -0.33062E+00  3208   0.890E+00    0.258E+00
DAV:   2    -0.373766996392E+03    0.30924E-01   -0.32915E-01  4896   0.254E+00    0.207E+00
DAV:   3    -0.373762226919E+03    0.47695E-02   -0.15798E-01  4360   0.128E+00    0.807E-01
DAV:   4    -0.373757569219E+03    0.46577E-02   -0.25746E-02  4088   0.492E-01    0.473E-01
DAV:   5    -0.373758162035E+03   -0.59282E-03   -0.24209E-03  4292   0.180E-01    0.230E-01
DAV:   6    -0.373757951963E+03    0.21007E-03   -0.33002E-04  4048   0.938E-02    0.976E-02
DAV:   7    -0.373758016105E+03   -0.64141E-04   -0.42353E-05  3988   0.218E-02    0.632E-03
DAV:   8    -0.373758009621E+03    0.64839E-05   -0.25200E-06  2048   0.103E-02
   1 F= -.37375801E+03 E0= -.37375801E+03  d E =-.330622-114

AlPbBr5, as DFT relaxed it:
Cc; a 10.116, b 16.771, c 6.057, α 90.0, β 119.3, γ 90.0
Al 4a 0.500 0.148 0.680
Pb 4a 0.495 0.392 0.674
Br 4a 0.004 0.070 0.668
Br 4a 0.365 0.230 0.804
Br 4a 0.333 0.069 0.346
Br 4a 0.140 0.273 0.063
Br 4a 0.162 0.433 0.515
Al has 4 Br at 2.29–2.32 Å; Pb has 7 Br at 2.99–3.35 Å.

The relaxation of AlPbBr5 on the coarser k-mesh, printed by the script:
step   energy/eV  volume/Å³  force/(eV/Å)  pressure/GPa  cycles
   1  -271.72302    442.985        0.1854         0.708      10
   2  -271.72401    451.903        0.1833         0.415      11
   3  -271.74727    448.421        0.0279         0.013       9
   4  -271.74883    448.008        0.0163          0.02       9

VASP's OSZICAR for AlPbBr5, on the final 4×3×3 k-mesh:
       N       E                     dE             d eps       ncg     rms          rms(c)
DAV:   1    -0.271756330344E+03   -0.27176E+03   -0.22095E+00  3816   0.105E+01    0.183E+00
DAV:   2    -0.271744679595E+03    0.11651E-01   -0.13193E-01  4448   0.211E+00    0.140E+00
DAV:   3    -0.271744836787E+03   -0.15719E-03   -0.51977E-02  3904   0.120E+00    0.691E-01
DAV:   4    -0.271744416401E+03    0.42039E-03   -0.50941E-03  4192   0.369E-01    0.978E-02
DAV:   5    -0.271744462358E+03   -0.45956E-04   -0.55696E-04  4216   0.110E-01    0.276E-02
DAV:   6    -0.271744480619E+03   -0.18262E-04   -0.56764E-05  4296   0.385E-02    0.132E-02
DAV:   7    -0.271744477339E+03    0.32798E-05   -0.57056E-06  2368   0.127E-02
   1 F= -.27174448E+03 E0= -.27174448E+03  d E =-.518612E-14

LiScBr4, as DFT relaxed it:
C2/c; a 12.508, b 7.724, c 6.629, α 90.0, β 90.0, γ 90.0
Li 4e 0.000 0.114 0.750
Sc 4e 0.000 0.640 0.750
Br 8f 0.122 0.131 0.089
Br 8f 0.880 0.383 0.919
Li has 6 Br at 2.65–2.80 Å; Sc has 6 Br at 2.57–2.73 Å.

The relaxation of LiScBr4 on the coarser k-mesh, printed by the script:
step   energy/eV  volume/Å³  force/(eV/Å)  pressure/GPa  cycles
   1  -162.41423    316.259           0.1         0.574      18
   2  -162.41601    322.622        0.1026         0.263       9
   3  -162.42209    320.531        0.0282         0.006      10
   4  -162.42153    319.612        0.0439        -0.001      11
   5  -162.42258    320.211        0.0025         0.012      12

VASP's OSZICAR for LiScBr4, on the final 4×4×4 k-mesh:
       N       E                     dE             d eps       ncg     rms          rms(c)
DAV:   1    -0.162641379612E+03   -0.16264E+03   -0.22069E+00  4504   0.159E+01    0.250E+00
DAV:   2    -0.162411011760E+03    0.23037E+00   -0.39510E-01  4792   0.739E+00    0.105E+00
DAV:   3    -0.162422858100E+03   -0.11846E-01   -0.78913E-02  5024   0.158E+00    0.697E-01
DAV:   4    -0.162426314385E+03   -0.34563E-02   -0.14077E-02  4912   0.141E+00    0.224E-01
DAV:   5    -0.162423435584E+03    0.28788E-02   -0.50820E-03  5040   0.908E-01    0.348E-02
DAV:   6    -0.162423515685E+03   -0.80101E-04   -0.60299E-04  4224   0.115E-01    0.345E-02
DAV:   7    -0.162423466054E+03    0.49632E-04   -0.12254E-04  5208   0.116E-01    0.134E-02
DAV:   8    -0.162423469882E+03   -0.38279E-05   -0.67127E-05  4552   0.504E-02    0.219E-02
DAV:   9    -0.162423464418E+03    0.54640E-05   -0.21795E-06  2232   0.228E-02    0.164E-02
DAV:  10    -0.162423461517E+03    0.29003E-05   -0.39796E-05  4576   0.461E-02    0.321E-03
DAV:  11    -0.162423462541E+03   -0.10237E-05   -0.42430E-06  2048   0.119E-02
   1 F= -.16242346E+03 E0= -.16242346E+03  d E =-.194041E-51

ScAlBr6, as DFT relaxed it:
P-1; a 7.299, b 11.228, c 11.760, α 80.9, β 82.7, γ 75.2
Sc 2i 0.628 0.420 0.871
Sc 2i 0.370 0.920 0.129
Al 2i 0.879 0.914 0.619
Al 2i 0.880 0.586 0.620
Br 2i 0.869 0.967 0.404
Br 2i 0.877 0.287 0.399
Br 2i 0.133 0.391 0.595
Br 2i 0.638 0.788 0.632
Br 2i 0.616 0.104 0.645
Br 2i 0.899 0.879 0.834
Br 2i 0.898 0.544 0.835
Br 2i 0.889 0.210 0.855
Br 2i 0.618 0.475 0.644
Br 2i 0.353 0.963 0.903
Br 2i 0.369 0.291 0.879
Br 2i 0.649 0.382 0.096
Sc has 6 Br at 2.64 Å; Al has 6 Br at 2.50–2.51 Å.

The relaxation of ScAlBr6 on the coarser k-mesh, printed by the script:
step   energy/eV  volume/Å³  force/(eV/Å)  pressure/GPa  cycles
   1  -445.64203    901.303        0.1641         0.786      11
   2  -445.65497    919.436        0.1599         0.439      11
   3  -445.67833    916.237        0.0063         0.022      10

VASP's OSZICAR for ScAlBr6, on the final 4×2×2 k-mesh:
       N       E                     dE             d eps       ncg     rms          rms(c)
DAV:   1    -0.446054121591E+03   -0.44605E+03   -0.57782E+00  5600   0.126E+01    0.320E+00
DAV:   2    -0.445689028744E+03    0.36509E+00   -0.86450E-01  6464   0.697E+00    0.187E+00
DAV:   3    -0.445703005350E+03   -0.13977E-01   -0.19404E-01  6272   0.163E+00    0.161E+00
DAV:   4    -0.445707509722E+03   -0.45044E-02   -0.39691E-02  6704   0.125E+00    0.376E-01
DAV:   5    -0.445704105473E+03    0.34042E-02   -0.18897E-02  6496   0.936E-01    0.144E-01
DAV:   6    -0.445703643538E+03    0.46194E-03   -0.21256E-03  6208   0.246E-01    0.124E-01
DAV:   7    -0.445703435396E+03    0.20814E-03   -0.66802E-04  6048   0.115E-01    0.521E-02
DAV:   8    -0.445703496962E+03   -0.61567E-04   -0.57696E-05  4696   0.406E-02    0.170E-02
DAV:   9    -0.445703485500E+03    0.11462E-04   -0.88168E-06  3152   0.303E-02    0.156E-02
DAV:  10    -0.445703496259E+03   -0.10759E-04   -0.58487E-06  2760   0.269E-02    0.283E-03
DAV:  11    -0.445703496713E+03   -0.45379E-06   -0.36418E-06  2424   0.199E-02
   1 F= -.44570350E+03 E0= -.44570350E+03  d E =-.668790E-19

AlBr3, as DFT relaxed it:
C2/m; a 6.329, b 10.957, c 6.544, α 90.0, β 108.2, γ 90.0
Al 4g 0.500 0.333 0.000
Br 4i 0.219 0.000 0.233
Br 8j 0.249 0.177 0.770
Al has 6 Br at 2.50 Å.

The relaxation of AlBr3 on the coarser k-mesh, printed by the script:
step   energy/eV  volume/Å³  force/(eV/Å)  pressure/GPa  cycles
   1  -101.70436    227.678        0.0432        -0.844      10
   2  -101.72201    223.145        0.0426          -0.6      10
   3  -101.73638    215.376        0.0068        -0.054      10
   4  -101.73674    215.507        0.0036         0.015       8

VASP's OSZICAR for AlBr3, on the final 5×5×4 k-mesh:
       N       E                     dE             d eps       ncg     rms          rms(c)
DAV:   1    -0.101777571130E+03   -0.10178E+03   -0.12363E+00  2672   0.642E+00    0.168E+00
DAV:   2    -0.101739798156E+03    0.37773E-01   -0.97469E-02  3136   0.142E+00    0.131E+00
DAV:   3    -0.101738130816E+03    0.16673E-02   -0.43994E-02  3176   0.845E-01    0.860E-01
DAV:   4    -0.101738535481E+03   -0.40467E-03   -0.55895E-03  3176   0.369E-01    0.791E-02
DAV:   5    -0.101738261193E+03    0.27429E-03   -0.70641E-04  3088   0.144E-01    0.235E-02
DAV:   6    -0.101738294894E+03   -0.33702E-04   -0.11053E-04  3480   0.452E-02    0.676E-02
DAV:   7    -0.101738279887E+03    0.15008E-04   -0.77551E-06  2992   0.118E-02    0.319E-02
DAV:   8    -0.101738278153E+03    0.17337E-05   -0.66463E-07  2080   0.403E-03
   1 F= -.10173828E+03 E0= -.10173828E+03  d E =-.648085E-19

The lowest states of the two searches for ScPbBr5, in the potential:
group  atoms  Å³/atom  meV/atom
P21/c     28    32.08       0.0
P21/c     28    32.08       0.0
Cmcm      14    29.72       4.0
Cmcm      14    29.70       4.0
P-1       14    31.32       5.4
P-1       56    31.70       6.5
P-1       28    31.67       6.9
P-1       14    31.87       7.0
P-1       14    31.89       7.0
P-1       28    31.60       7.0
C2/m      14    29.35       7.4
P-1       14    31.45       7.5

The lowest of them:
P21/c; a 9.517, b 7.374, c 14.678, α 90.0, β 119.3, γ 90.0
Sc 4e 0.807 0.643 0.446
Pb 4e 0.579 0.763 0.124
Br 4e 0.104 0.828 0.101
Br 4e 0.272 0.558 0.433
Br 4e 0.489 0.408 0.707
Br 4e 0.877 0.689 0.818
Br 4e 0.721 0.936 0.509
Sc has 6 Br at 2.60–2.69 Å; Pb has 6 Br at 2.90–3.18 Å.

The lowest states of the two searches for ScPb2Br7, in the potential:
group  atoms  Å³/atom  meV/atom
C2/m      10    30.22       0.0
C2/m      10    30.21       0.0
Cm        30    30.25       7.5
P1        30    30.90       8.1
P1        30    30.27       8.6
P-1       20    31.98       9.5
P-1       20    31.98       9.5
P1        30    31.03       9.9
P1        30    30.97      10.1
C2/m      30    30.89      11.1
P1        30    31.53      11.1
P1        20    31.80      11.9

The lowest of them:
C2/m; a 13.177, b 4.035, c 11.940, α 90.0, β 107.8, γ 90.0
Sc 2a 0.000 0.000 0.000
Pb 4i 0.901 0.500 0.634
Br 4i 0.363 0.000 0.909
Br 4i 0.940 0.000 0.186
Br 2c 0.000 0.000 0.500
Br 4i 0.761 0.500 0.369
Sc has 6 Br at 2.58–2.70 Å; Pb has 8 Br at 2.94–3.48 Å.

The lowest states of the two searches for Sc2PbBr8, in the potential:
group  atoms  Å³/atom  meV/atom
P-1       22    31.14       0.0
P-1       22    31.14       0.0
P-1       22    30.52       4.2
P-1       22    30.53       4.2
P2        11    31.87       6.5
P21       22    31.87       6.5
P21       44    31.80       6.5
P1        22    31.34       7.0
Pc        22    31.82       7.0
P2/c      22    31.95       8.6
P1        22    31.83       8.8
P-1       22    31.95       9.2

The lowest of them:
P-1; a 6.625, b 7.933, c 14.008, α 98.7, β 96.7, γ 107.2
Sc 2i 0.500 0.906 0.117
Sc 2i 0.997 0.807 0.241
Pb 2i 0.573 0.713 0.430
Br 2i 0.249 0.627 0.177
Br 2i 0.260 0.088 0.187
Br 2i 0.750 0.719 0.064
Br 2i 0.760 0.017 0.289
Br 2i 0.746 0.520 0.285
Br 2i 0.731 0.193 0.059
Br 2i 0.195 0.901 0.422
Br 2i 0.784 0.592 0.579
Sc has 6 Br at 2.60–2.67 Å; Pb has 5 Br at 2.82–3.27 Å.

The lowest states of the two searches for AlPbBr5, in the potential:
group  atoms  Å³/atom  meV/atom
Cc        14    31.64       0.0
P21/c     28    32.67       1.6
P-1       14    33.24       2.9
P-1       14    33.25       6.6
P-1       14    33.23       6.6
I-4       28    32.11       7.3
I-4       28    32.11       7.3
P21/c     28    33.84       7.4
P21/c     28    33.84       7.4
P-1       28    34.08       7.8
P-1       14    32.54       9.7
P21/c     28    34.05      10.6

The lowest of them:
P1; a 6.034, b 8.845, c 9.757, α 114.5, β 104.6, γ 97.1
Al 0.033 0.352 0.703
Al 0.830 0.649 0.297
Pb 0.789 0.115 0.215
Pb 0.075 0.901 0.785
Br 0.586 0.926 0.864
Br 0.222 0.062 0.136
Br 0.208 0.400 0.538
Br 0.947 0.599 0.860
Br 0.650 0.585 0.453
Br 0.171 0.862 0.461
Br 0.586 0.739 0.141
Br 0.919 0.405 0.133
Br 0.286 0.272 0.866
Br 0.697 0.133 0.548
Al has 4 Br at 2.28–2.31 Å; Pb has 7 Br at 2.94–3.38 Å.

The lowest states of the two searches for Al2PbBr8, in the potential:
group  atoms  Å³/atom  meV/atom
P2/c      22    31.57       0.0
P-1       22    31.57       0.0
Pca21     44    33.27       1.1
Pca21     44    33.27       1.1
P2/c      22    31.71       1.2
P2/c      22    31.70       1.2
P2/c      22    32.31       1.8
P-1       22    32.32       1.8
P2/c      22    32.28       1.9
P21       22    33.65       2.4
P21       22    33.63       2.4
Pc        22    33.66       2.6

The lowest of them:
P-1; a 7.299, b 9.637, c 9.882, α 87.7, β 89.9, γ 89.9
Al 2i 0.743 0.999 0.824
Al 2i 0.258 0.498 0.323
Pb 2i 0.151 0.250 0.750
Br 2i 0.490 0.461 0.811
Br 2i 0.330 0.192 0.040
Br 2i 0.829 0.186 0.947
Br 2i 0.002 0.458 0.192
Br 2i 0.000 0.042 0.308
Br 2i 0.170 0.685 0.447
Br 2i 0.492 0.039 0.689
Br 2i 0.670 0.693 0.540
Al has 4 Br at 2.29–2.32 Å; Pb has 8 Br at 3.09–3.28 Å.

The lowest states of the two searches for ScAlBr6, in the potential:
group  atoms  Å³/atom  meV/atom
P-1       32    28.17       0.0
P-1       32    28.06       0.0
P1        24    28.04       0.4
P1        24    28.04       0.4
P1        24    28.13       0.5
P-1       32    28.15       0.5
P1        24    28.05       0.6
P1        24    28.10       0.8
C2/m      32    28.26       1.3
P-1       32    28.17       1.4
C2/c      32    28.29       1.4
P-1       32    28.05       1.5

The lowest of them:
P-1; a 7.247, b 11.179, c 11.698, α 80.9, β 82.8, γ 75.2
Sc 2i 0.628 0.420 0.870
Sc 2i 0.370 0.920 0.130
Al 2i 0.880 0.914 0.619
Al 2i 0.880 0.586 0.619
Br 2i 0.868 0.968 0.404
Br 2i 0.878 0.287 0.399
Br 2i 0.132 0.392 0.595
Br 2i 0.638 0.788 0.631
Br 2i 0.616 0.103 0.644
Br 2i 0.899 0.878 0.834
Br 2i 0.898 0.544 0.834
Br 2i 0.890 0.210 0.855
Br 2i 0.616 0.476 0.644
Br 2i 0.351 0.963 0.903
Br 2i 0.369 0.291 0.878
Br 2i 0.649 0.382 0.096
Sc has 6 Br at 2.63 Å; Al has 6 Br at 2.48–2.50 Å.

The lowest states of the two searches for LiScPbBr6, in the potential:
group  atoms  Å³/atom  meV/atom
P-31c     18    29.09       0.0
P-1       18    29.21       0.7
R3         9    29.14       0.8
R3         9    29.14       0.8
P-1       18    28.23       1.1
P-1       18    28.23       1.1
R-3       18    29.18       1.1
P-1       18    29.18       1.1
P1        18    29.26       1.2
P1        18    29.27       1.2
P312      18    29.23       1.2
P1        27    29.29       1.3

The lowest of them:
P-31c; a 7.007, b 7.007, c 12.313, α 90.0, β 90.0, γ 120.0
Li 2a 0.000 0.000 0.250
Sc 2c 0.667 0.333 0.750
Pb 2d 0.333 0.667 0.750
Br 12i 0.654 0.693 0.375
Li has 6 Br at 2.77 Å; Sc has 6 Br at 2.65 Å; Pb has 6 Br at 2.99 Å.

The lowest states of the two searches for ScAlPbBr8, in the potential:
group  atoms  Å³/atom  meV/atom
P21/m     22    31.70       0.0
P1        22    30.88      16.6
P1        22    31.46      19.8
P1        22    31.30      20.0
Pc        22    33.31      22.6
P-1       22    31.25      22.8
P-1       22    31.25      22.8
P21       22    31.69      22.9
P-1       22    31.12      23.3
P1        22    32.68      24.3
P1        22    31.91      25.6
P1        22    32.38      25.7

The lowest of them:
P-1; a 7.663, b 8.075, c 11.501, α 78.5, β 90.0, γ 90.0
Sc 1a 0.000 0.000 0.000
Sc 1d 0.500 0.000 0.000
Al 2i 0.250 0.593 0.655
Pb 2i 0.750 0.299 0.695
Br 2i 0.994 0.427 0.228
Br 2i 0.495 0.574 0.772
Br 2i 0.488 0.045 0.769
Br 2i 0.988 0.955 0.231
Br 2i 0.750 0.609 0.461
Br 2i 0.750 0.236 0.985
Br 2i 0.249 0.853 0.524
Br 2i 0.750 0.773 0.004
Sc has 6 Br at 2.60–2.68 Å; Al has 4 Br at 2.29–2.32 Å; Pb has 7 Br at 2.87–3.29 Å.

The lowest states of the two searches for LiAlPbBr6, in the potential:
group  atoms  Å³/atom  meV/atom
P-1       18    30.84       0.0
P-1       18    30.84       0.0
P21       18    30.75       0.3
P21       18    30.74       0.3
P1        18    30.95       0.9
P1        18    29.23       3.0
P1        18    29.38       3.1
P-1       18    30.32       3.4
P1        18    30.41       4.1
P1        18    29.18       4.6
P1        18    31.26       5.4
P-1       18    30.23       5.9

The lowest of them:
P1; a 7.338, b 7.538, c 10.805, α 108.4, β 100.6, γ 91.4
Li 0.327 0.222 0.938
Li 0.390 0.782 0.060
Al 0.644 0.698 0.395
Al 0.072 0.305 0.603
Pb 0.856 0.322 0.140
Pb 0.861 0.682 0.858
Br 0.079 0.214 0.380
Br 0.636 0.788 0.618
Br 0.942 0.718 0.358
Br 0.252 0.108 0.685
Br 0.598 0.499 0.980
Br 0.119 0.505 0.018
Br 0.464 0.896 0.313
Br 0.187 0.617 0.705
Br 0.595 0.990 0.973
Br 0.122 0.014 0.025
Br 0.529 0.387 0.292
Br 0.774 0.286 0.641
Li has 5 Br at 2.54–2.72 Å; Al has 4 Br at 2.29–2.32 Å; Pb has 7 Br at 2.96–3.17 Å.

The lowest states of the two searches for LiScAlBr7, in the potential:
group  atoms  Å³/atom  meV/atom
P-1       20    29.19       0.0
P-1       20    29.52       0.3
P-1       20    29.51       0.3
P-1       20    29.25       1.9
P-1       20    28.62       3.8
P-1       20    30.41       4.1
P-1       20    30.41       4.1
P1        20    29.43       4.7
P1        20    29.43       4.8
P1        20    29.44       4.8
P1        20    31.10       6.9
P-1       20    29.41       7.1

The lowest of them:
P-1; a 6.731, b 7.371, c 13.341, α 101.8, β 90.5, γ 115.0
Li 2i 0.673 0.747 0.878
Sc 2i 0.719 0.443 0.426
Al 2i 0.167 0.973 0.831
Br 2i 0.391 0.491 0.741
Br 2i 0.691 0.063 0.327
Br 2i 0.694 0.769 0.537
Br 2i 0.538 0.785 0.054
Br 2i 0.140 0.638 0.407
Br 2i 0.107 0.924 0.182
Br 2i 0.007 0.670 0.884
Li has 4 Br at 2.45–2.55 Å; Sc has 6 Br at 2.54–2.77 Å; Al has 4 Br at 2.29–2.34 Å.

The lowest states of the two searches for LiAlBr4, in the potential:
group  atoms  Å³/atom  meV/atom
P21/c     24    27.76       0.0
P21/c     24    27.75       0.0
C2/m      12    27.92       1.0
P-1       12    27.91       1.0
P21/m     12    28.14       2.4
P21/m     12    28.13       2.4
P-42c     12    29.66       3.2
P-42c     12    29.66       3.2
I-4        6    29.59       3.5
I-4        6    29.66       3.5
Pmn21     12    29.12       3.8
Pmn21     24    29.12       3.8

The lowest of them:
P21/c; a 7.342, b 6.754, c 13.453, α 90.0, β 92.9, γ 90.0
Li 4e 0.651 0.009 0.873
Al 4e 0.795 0.177 0.100
Br 4e 0.064 0.185 0.192
Br 4e 0.309 0.358 0.432
Br 4e 0.809 0.326 0.948
Br 4e 0.565 0.178 0.687
Li has 6 Br at 2.61–2.83 Å; Al has 4 Br at 2.28–2.32 Å.

The lowest states of the two searches for LiScBr4, in the potential:
group  atoms  Å³/atom  meV/atom
C2/c      12    26.36       0.0
P2/c      24    26.43       0.1
P2/c      24    26.42       0.1
P2/c      12    26.38       0.2
P2/c      12    26.38       0.2
P1        24    26.43       0.2
P4322     24    26.49       0.3
P4322     24    26.49       0.3
P2        24    26.44       0.4
P21       24    26.44       0.4
P2/c      12    26.50       0.6
P-1       24    26.50       0.7

The lowest of them:
C2/c; a 12.454, b 7.697, c 6.598, α 90.0, β 90.1, γ 90.0
Li 4e 0.000 0.889 0.750
Sc 4e 0.000 0.361 0.750
Br 8f 0.878 0.869 0.088
Br 8f 0.120 0.617 0.919
Li has 6 Br at 2.63–2.81 Å; Sc has 6 Br at 2.56–2.71 Å.
